# Charges and bonding: NaZn2AsSe, polymorph S233

Calculated with VASP (r²SCAN+rVV10, r²SCAN and HSE06).

The nominal charges in NaZn2AsSe are Na +1, Zn +2, As -3 and Se -2.

Charges and bonding of NaZn2AsSe in polymorph S233
Structure: S233 (P63mc), 10 atoms
Method: Bader basins of the density in r²SCAN with rVV10, by critic2

Bader charges (e) and basin volumes (Å³), as each element's mean (± is the change with lighter settings and to HSE06, and at least 0.01)
Na: +0.85 ± 0.01, nominal charge +1, volume 9.4
Zn: +0.60 ± 0.05, nominal charge +2, volume 16.1, sites from +0.47 to +0.73
As: -0.97 ± 0.07, nominal charge -3, volume 29.6
Se: -1.07 ± 0.03, nominal charge -2, volume 34.6
Nominal charges are assumed with the formula, for every polymorph alike, and need not be this structure's oxidation states

Hirshfeld charges (e), as each element's mean
Na +0.14, Zn +0.18, As -0.22, Se -0.29

Least density on the line between neighbours (e/Å³), as a mean, with their mean distance and the ELF there
Zn–As: 0.48 at 2.39 Å, ELF 0.45
Zn–Se: 0.35 at 2.55 Å, ELF 0.30
Na–Se: 0.08 at 2.97 Å, ELF 0.03
Na–As: 0.06 at 3.15 Å, ELF 0.02
Na–Zn: 0.05 at 3.21 Å, ELF 0.02

Range of the smooth density's electrostatic energy at the nuclei, among each element's sites (eV; not core levels: no exchange, correlation or one-centre terms)
Na 0.00, Zn 0.01, As 0.00, Se 0.00

Wall time and hardware
Rough PBE steps, only to start the orbitals (for the charges), in VASP at 600 eV, 10 atoms of S233 (P63mc), 16 k-points, 64 bands: 47 s on 16 CPU cores (AMD EPYC)
r²SCAN+rVV10, self-consistent (for the charges), in VASP at 600 eV, 10 atoms of S233 (P63mc), 16 k-points, 64 bands: 86 s on 16 CPU cores (AMD EPYC)
r²SCAN+rVV10, ELF of converged orbitals (for the charges), in VASP at 600 eV, 10 atoms of S233 (P63mc), 16 k-points, 64 bands: 4 s on 16 CPU cores (AMD EPYC)
Rough PBE steps, only to start the orbitals (for the charges' error bars), in VASP at 500 eV, 10 atoms of S233 (P63mc), 3 k-points, 64 bands: 11 s on 16 CPU cores (Intel(R) Xeon(R) Processor @ 2.80GHz)
r²SCAN, self-consistent (for the charges' error bars), in VASP at 500 eV, 10 atoms of S233 (P63mc), 3 k-points, 64 bands: 29 s on 16 CPU cores (Intel(R) Xeon(R) Processor @ 2.80GHz)
HSE06, self-consistent from converged r²SCAN orbitals (for the charges' error bars), in VASP at 500 eV, 10 atoms of S233 (P63mc), 3 k-points, 64 bands: 144 s on 16 CPU cores (Intel(R) Xeon(R) Processor @ 2.80GHz)
Bader basins in critic2, 10 atoms of S233 (P63mc), grid 72×72×250: 3.3 s with 16 CPU threads (AMD EPYC)
Hirshfeld charges in critic2, 10 atoms of S233 (P63mc), grid 72×72×250: 13.3 s with 16 CPU threads (AMD EPYC)
